# Optical properties: Li4Fe2SnBr14, polymorph S271

The nominal charges in Li4Fe2SnBr14 are Li +1, Fe +3, Sn +4 and Br -1.

Optical properties of Li4Fe2SnBr14 in polymorph S271
Structure: S271 (P-1), 21 atoms
Spins: collinear, with opposed sublattices, the lowest order found in this cell; U − J: Fe 2.2 eV, as calculated in VASP for this composition, chosen within the range tried to match HSE06's moment
Method: independent electrons in r²SCAN+rVV10+U, shifted by 0.74 eV to HSE06's gap
Left out: excitons, local fields (not in the ±; a field response has them), transitions that need a phonon, spin–orbit coupling in the spectrum, bands over 29 eV up, transitions within an open shell


VASP, static dielectric tensor before the shift
     E(ev)        X           Y           Z          XY          YZ          ZX
    0.000000    4.103237    3.912977    4.113065    0.019057    0.125450   -0.089350

VASP, HSE06's levels at the band edges (eV; both spins have the same)
 spin component 1
 k-point     1 :       0.0000    0.0000    0.0000
  band No.  band energies     occupation
     77      -1.1160      1.00000
     78      -1.0335      1.00000
     79       1.9921      0.00000
     80       2.0869      0.00000

Direct transitions in r²SCAN+rVV10+U, with oscillator strengths f along x, y, z
lowest: 2.291 eV at Γ, (Br p 89% and Fe d 10%) → (Fe d 59%, Br p 26% and Sn s 11%), f = 0.0708, 0.0140, 0.0019

First and highest prominent peaks of the mean ε₂ below 13 eV
3.58 eV: 2.99, Br p → Fe d 67% and Br p → Br p 20%
7.86 eV: 3.82, Br p → Sn p 39% and Br p → Br p 24%
10.68 eV: 5.35, Br p → Br d 32% and Br p → Br p 26%

Highest prominent peak of the loss function below 25 eV
21.7 eV: 2.17

Colour of daylight after 10 µm (CIELAB)
after the shift: L* 100, a* 0, b* 1
with no shift: L* 84, a* 26, b* 141

Values (± is the change between k-meshes, and at least the last digit; the spectrum's two meshes share their count along a₁)
Gap in r²SCAN+rVV10+U (eV): 2.28
Gap in HSE06 (eV): 3.03 ± 0.11
Least direct gap after the shift (eV): 3.03 ± 0.11
Gap in HSE06 with r²SCAN+U's spin–orbit change (eV): 2.94 ± 0.11
Mean electronic permittivity after the shift: 3.72 ± 0.04
Most that the missing bands could add to it, by the sum rule: 0.08
Mean permittivity with no shift: 4.04
Mean index at 589 nm: 2.026 ± 0.018
Birefringence at 589 nm without local fields: 0.109 ± 0.005
Abbe number: 10 ± 1
Energy at which absorption first reaches 1 per µm (eV): 3.07 ± 0.11
Absorption 0.5 eV above the least direct gap (1/µm): 27.0 ± 2.8
Ideal solar efficiency of a 500 nm film (%): 3.9 ± 0.9
Solar limit of a perfect absorber with the same gap (%): 4.3 ± 1.1

Wall time and hardware
r²SCAN+rVV10+U and its dielectric function on each mesh, in VASP at 600 eV, 21 atoms of S271 (P-1): 34 min in all on a machine of 60 CPU cores
r²SCAN+U and then HSE06, in VASP at 500 eV, 21 atoms of S271 (P-1): 8 min in all on a machine of 60 CPU cores
r²SCAN+U and then HSE06, on the second mesh, in VASP at 500 eV, 21 atoms of S271 (P-1): 3 min in all on a machine of 60 CPU cores
r²SCAN+U, self-consistent (for the spin–orbit change), in VASP at 500 eV, 21 atoms of S271 (P-1), 4 k-points, 105 bands: 76 s on 60 CPU cores (Intel(R) Xeon(R) Processor)
r²SCAN+U, continued with the band edges' points (for the spin–orbit change), in VASP at 500 eV, 21 atoms of S271 (P-1), 4 k-points, 105 bands: 49 s on 60 CPU cores (Intel(R) Xeon(R) Processor)
Rough PBE+U steps, only to start the orbitals of spinors (for the spin–orbit change), in VASP at 500 eV, 21 atoms of S271 (P-1), 4 k-points, 195 bands: 52 s on 60 CPU cores (Intel(R) Xeon(R) Processor)
r²SCAN+U with spin–orbit coupling, self-consistent (for the spin–orbit change), in VASP at 500 eV, 21 atoms of S271 (P-1), 4 k-points, 195 bands: 235 s on 60 CPU cores (Intel(R) Xeon(R) Processor)
r²SCAN+U with spin–orbit coupling, continued with the band edges' points (for the spin–orbit change), in VASP at 500 eV, 21 atoms of S271 (P-1), 4 k-points, 195 bands: 189 s on 60 CPU cores (Intel(R) Xeon(R) Processor)

Further known sources of error: the limited number of empty bands.
